# Powder patterns and thermal motion: Sm4Au3Br11, polymorph S14

DFT here is VASP in r²SCAN+rVV10.

The nominal charges in Sm4Au3Br11 are Sm +2, Au +1 and Br -1.

Conventional cell of polymorph S14 at 300 K, from DFT's static cell and the learned potential's expansion by zero-point and thermal motion together
| Space group | a (Å) | b | c | α (°) | β | γ |
| --- | --- | --- | --- | --- | --- | --- |
| P-1 | 7.670 | 8.207 | 17.810 | 89.8 | 79.0 | 89.2 |

Its highest X-ray peaks from 2θ = 3.1° to 70°, simulated for a wavelength of 1.5406 Å and lines 0.12° wide, each given by the reflection that adds the most at its top
| h k l | d (Å) | 2θ (°) | Peak's height (highest = 100) |
| --- | --- | --- | --- |
| 0 0 1 | 17.485 | 5.05 | 100 |
| 0 1 −1 | 7.427 | 11.91 | 14 |
| 1 0 −1 | 6.482 | 13.65 | 18 |
| 2 −2 1 | 2.783 | 32.14 | 8 |
| −2 2 1 | 2.666 | 33.58 | 11 |
| 0 2 6 | 2.376 | 37.83 | 9 |

Mean square displacements in S14 at 300 K, in the learned potential (Å²)
| Br | Sm | Au |
| --- | --- | --- |
| 0.0218 | 0.0214 | 0.0224 |

Limits and warnings
Texture, absorption, anomalous scattering and diffuse scattering are left out.
The peaks' angles have no error bar, since the learned potential's relaxed structure is too far from DFT's for their lines to be compared.
The neutron pattern is the nuclei's alone, with no magnetic lines.
Neutrons are strongly absorbed by natural Sm, and that absorption is left out.
For these phonons DFT's structure of S14 was relaxed afresh in the learned potential, which changed it by −4.2% in volume and up to 0.34 Å in an atom's place. Only the thermal motion and expansion come from the result, which can differ from the search's structure too.
In S14 46% of the rms force at 600 K isn't harmonic, so its values at that temperature and above are rough.
No separate long-range electric term is added to the phonons, so the splitting of longitudinal from transverse optical modes is missing at Γ and rough near it.
